# The exfoliation calculation for F2-1: KH2Pb2AuO4

Its self-consistent runs, the preliminary ones and those for corrections included. Energies and band edges depend on the cutoff and k-points, and different programs and functionals share no zero
| Program | Functional | Cutoff (eV) | Cell | Å³/atom | k-points | Energy (eV) | Pressure (GPa) | Largest force (eV/Å) |
| --- | --- | --- | --- | --- | --- | --- | --- | --- |
| VASP | r2scan+rvv10 | 600 | K2Pb4Au2O8H4 | 16.012 | 21 | −419.44830 | −0.060 | 0.0131 |
| VASP | r2scan+rvv10 | 600 | K2Pb4Au2O8H4 | 46.023 | 6 | −416.91023 | −0.367 | 1.0400 |
| VASP | r2scan+rvv10 | 600 | K2Pb4Au2O8H4 | 46.023 | 6 | −417.81346 | −0.185 | 0.0929 |
| VASP | r2scan+rvv10 | 600 | K2Pb4Au2O8H4 | 46.023 | 6 | −417.81463 | −0.175 | 0.0157 |
| VASP | r2scan+rvv10 | 600 | K2Pb4Au2O8H4 | 45.655 | 6 | −417.82356 | −0.139 | 0.0127 |
| VASP | r2scan+rvv10 | 600 | K2Pb4Au2O8H4 | 45.655 | 6 | −417.82362 | −0.130 | 0.0189 |
| VASP | r2scan+rvv10 | 600 | K2Pb4Au2O8H4 | 44.660 | 6 | −417.84003 | −0.036 | 0.0120 |
| VASP | r2scan+rvv10 | 600 | K2Pb4Au2O8H4 | 44.495 | 6 | −417.84076 | −0.017 | 0.0132 |
| VASP | r2scan+rvv10 | 600 | K2Pb4Au2O8H4 | 44.434 | 6 | −417.84163 | −0.010 | 0.0122 |
| VASP | r2scan+rvv10 | 600 | K2Pb4Au2O8H4 | 44.504 | 6 | −417.84167 | −0.024 | 0.0063 |
| VASP | r2scan+rvv10 | 600 | K2Pb4Au2O8H4 | 16.012 | 31 | −419.42556 | −0.022 | 0.4823 |
| VASP | r2scan+rvv10 | 600 | K2Pb4Au2O8H4 | 16.012 | 21 | −419.42689 | 0.031 | 0.1749 |
| VASP | r2scan+rvv10 | 600 | K2Pb4Au2O8H4 | 15.800 | 21 | −418.74929 | 0.528 | 0.8291 |
| VASP | r2scan+rvv10 | 600 | K2Pb4Au2O8H4 | 16.330 | 21 | −419.39782 | −0.508 | 0.1942 |
